# Excerpts of the magnetic runs: Co12PbO19 (part 2 of 3)

These runs are our DFT code's, and start from VASP's structure. Unless another functional is named they are based on r²SCAN, with a Hubbard U where the polymorph has one.

The nominal charges in Co12PbO19 are Co +3, Pb +2 and O -2.

The order that is called the lowest from here on, polymorph S4
uuuuuuuuuuuuuuuuuuuuuuuu in 100/010/001

Orders of polymorph S4 that are left out of that ranking and of the fit
supercell    spins                                             above parallel (meV a primitive cell)  why
100/010/001  dududduuduuuduududduduuu                          2062.084                               A shell's filling changed, in it or in its cell's parallel start.
100/010/001  uduuuuuduuddddduuduuuduu                          1827.311                               A shell's filling changed, in it or in its cell's parallel start.
100/010/001  ddduuuduuuuuduudduududud                          2985.559                               A shell's filling changed, in it or in its cell's parallel start.
100/010/001  uudududuuuuduuuuuududuuu                          1841.512                               A shell's filling changed, in it or in its cell's parallel start.
100/010/001  uddduuddduududdudududuud                          2704.853                               A shell's filling changed, in it or in its cell's parallel start.
100/010/001  dudduudddudddduduuduuddu                          2918.634                               A shell's filling changed, in it or in its cell's parallel start.
100/010/001  uuuduuudududdddduddddduu                          1958.914                               A shell's filling changed, in it or in its cell's parallel start.
100/010/001  ududduududuuuuudddddduuu                          3054.383                               A shell's filling changed, in it or in its cell's parallel start.
100/010/001  uuudduuuuduuuduuduuuuddu                          2261.798                               A shell's filling changed, in it or in its cell's parallel start.
100/010/001  dduduudududuudduuddduuud                          2702.359                               A shell's filling changed, in it or in its cell's parallel start.
100/010/001  duddududdduddddduuuduudd                          2571.669                               A shell's filling changed, in it or in its cell's parallel start.
100/010/001  ududduuduuddduuddudddudd                          2739.984                               A shell's filling changed, in it or in its cell's parallel start.
200/010/001  ddduuuuuuuududduddududdduuuddduuuddddduddududddu  2375.376                               A shell's filling changed, in it or in its cell's parallel start.
100/010/001  uuudduduuuudduuududuudud                          2682.902                               A shell's filling changed, in it or in its cell's parallel start.
100/010/001  ddududuuduudduddudduuudu                          2795.130                               A shell's filling changed, in it or in its cell's parallel start.
100/010/001  udduuduudududuududduduud                          1097.071                               A shell's filling changed, in it or in its cell's parallel start.
100/010/001  udduuduudududuududduddud                          1013.049                               A shell's filling changed, in it or in its cell's parallel start.
100/010/001  uddudduudududuudddduduud                          1312.417                               A shell's filling changed, in it or in its cell's parallel start.


Our DFT code, HSE06, polymorph S4, the lowest order, run in supercell 100/010/001
Crystal: 64 atoms, lattice volume = 718.462 Å³
Magnetization: 48.0000 μB (356.0000 up, 308.0000 down)
Absolute magnetization: 59.7744 μB (∫|ρ↑−ρ↓|, with the PAW one-centre terms)
E sigma→0 (E₀):  -168325.572505 eV

Our DFT code, HSE06, polymorph S4, a rival (uddudduudududuududduddud in 100/010/001), run in supercell 100/010/001
Crystal: 64 atoms, lattice volume = 718.462 Å³
Magnetization: -2.4444 μB (330.7778 up, 333.2222 down)
Absolute magnetization: 60.4446 μB (∫|ρ↑−ρ↓|, with the PAW one-centre terms)
E sigma→0 (E₀):  -168325.949785 eV

That rival above the lowest order, polymorph S4. It is the closest among the orders that fit one supercell with the lowest, kept their moments before the hybrid and differ from it in the fitted pairs' alignments. The hybrid's difference is rounded to a hundredth of a meV
functional  meV a primitive cell
r²SCAN+U    829.784
HSE06       -377.280
in the hybrid's run of one of them, some moments turned over or changed size, so its difference can't be relied on to rank these two orders
a hybrid run here has next to no gap, so its net moment needn't follow its count of spins, and the difference can include a change of band filling

No Monte Carlo for polymorph S4, as the fit doesn't determine the couplings: the nearest pair's is undetermined, or its error is over half of the largest
range of the orders' energies, a spin, over k_B (K): 1.36e+03

The lowest order after its own relaxation in r²SCAN+U+D4, polymorph S4
state         atoms  volume (Å³ an atom)  space group  E (eV)         gap (eV)  moments (μB)
lowest order  64     11.226               P1           -168528.39759  0.0       O |m| 0.25 to 0.67 Co |m| 2.15 to 2.57



Our DFT code, the lowest of the runs with spin–orbit coupling, polymorph S4. Fully relativistic potentials give this energy a zero of its own.
  R²SCAN+U gives a shell that isn't half full too little orbital moment, in an f shell by several times, so its orbital and total
  moments here are unreliable
Magnetization: |M| = 72.3847 μB,  M = (+72.3847, -0.0044, +0.0123) μB
E sigma→0 (E₀):  -168416.101541 eV
--- Hubbard shell moments (per corrected site; Tr N in electrons; μ in μ_B) ---
  shell 0 (Co): Tr N=6.7494  μ_S=(+3.1948, +0.0005, -0.0002)  μ_L=(+0.0774, +0.0043, -0.0059)  μ=(+3.2722, +0.0048, -0.0061)
  shell 1 (Co): Tr N=7.0443  μ_S=(+2.3279, -0.0001, -0.0003)  μ_L=(+0.0860, +0.0002, -0.0084)  μ=(+2.4139, +0.0001, -0.0087)
  shell 2 (Co): Tr N=6.7752  μ_S=(+3.0959, -0.0000, -0.0001)  μ_L=(+0.0733, -0.0013, +0.0045)  μ=(+3.1692, -0.0013, +0.0044)
  shell 3 (Co): Tr N=7.0695  μ_S=(+2.5267, -0.0000, +0.0013)  μ_L=(+0.0892, -0.0007, -0.0047)  μ=(+2.6159, -0.0008, -0.0034)
  shell 4 (Co): Tr N=6.7658  μ_S=(+3.1355, +0.0001, +0.0001)  μ_L=(+0.0763, +0.0005, -0.0019)  μ=(+3.2118, +0.0006, -0.0018)
  (the other shells' lines are left out)



Starting structure, polymorph S5, from a relaxation in r²SCAN+rVV10 that didn't meet its tolerances
atoms  volume (Å³ an atom)
64     9.501

Our DFT code, linear response in r²SCAN+U, polymorph S5, in a first state, with U in = Co 4.0 eV, cell repeated 1×1×1
Crystal: 64 atoms, lattice volume = 608.040 Å³
Co (atom 38 and its equivalents): n₀ = 6.8463, χ₀ = -0.2289 eV⁻¹, χ = -0.1007 eV⁻¹, U = 5.558 eV
Co (atom 39 and its equivalents): n₀ = 7.1145, χ₀ = -0.3181 eV⁻¹, χ = -0.0921 eV⁻¹, U = 7.702 eV
Co (atom 40 and its equivalents): n₀ = 6.8463, χ₀ = -0.2724 eV⁻¹, χ = -0.1025 eV⁻¹, U = 6.069 eV
Co (atom 41 and its equivalents): n₀ = 7.0888, χ₀ = -0.2589 eV⁻¹, χ = -0.0892 eV⁻¹, U = 7.348 eV
Co (atom 42 and its equivalents): n₀ = 6.8165, χ₀ = -0.2952 eV⁻¹, χ = -0.1023 eV⁻¹, U = 6.373 eV
Co (atom 43 and its equivalents): n₀ = 6.8445, χ₀ = -0.2712 eV⁻¹, χ = -0.1018 eV⁻¹, U = 6.118 eV
Co (atom 44 and its equivalents): n₀ = 7.0907, χ₀ = -0.2554 eV⁻¹, χ = -0.0892 eV⁻¹, U = 7.297 eV
Co (atom 45 and its equivalents): n₀ = 7.1984, χ₀ = -0.0875 eV⁻¹, χ = -0.0574 eV⁻¹, U = 5.979 eV
(the other sites' lines are left out, though they count in each element's mean)

Our DFT code, linear response in r²SCAN+U, polymorph S5, in the lowest state of the search below, with U in = Co 6.82 eV, cell repeated 1×1×1
Crystal: 64 atoms, lattice volume = 608.040 Å³
Co (atom 38 and its equivalents): n₀ = 7.1764, χ₀ = -0.2394 eV⁻¹, χ = -0.0950 eV⁻¹, U = 6.352 eV
Co (atom 39 and its equivalents): n₀ = 7.0840, χ₀ = -0.2169 eV⁻¹, χ = -0.0795 eV⁻¹, U = 7.919 eV
Co (atom 40 and its equivalents): n₀ = 7.1797, χ₀ = -0.2439 eV⁻¹, χ = -0.0949 eV⁻¹, U = 6.437 eV
Co (atom 41 and its equivalents): n₀ = 7.1739, χ₀ = -0.2254 eV⁻¹, χ = -0.0950 eV⁻¹, U = 6.092 eV
Co (atom 42 and its equivalents): n₀ = 7.1669, χ₀ = -0.2489 eV⁻¹, χ = -0.0957 eV⁻¹, U = 6.430 eV
Co (atom 43 and its equivalents): n₀ = 7.1826, χ₀ = -0.2448 eV⁻¹, χ = -0.0947 eV⁻¹, U = 6.470 eV
Co (atom 44 and its equivalents): n₀ = 7.1713, χ₀ = -0.2271 eV⁻¹, χ = -0.0954 eV⁻¹, U = 6.073 eV
Co (atom 45 and its equivalents): n₀ = 7.1699, χ₀ = -0.0495 eV⁻¹, χ = -0.0395 eV⁻¹, U = 5.098 eV
(the other sites' lines are left out, though they count in each element's mean)



Occupation-matrix control in r²SCAN+U, polymorph S5, Co with 6 electrons on twelve of the cell's many Co ions, over which the whole cell's energy is shared, while the others start as they last ended: 9 of 9 starts converged (the shell has 5 high-spin fillings), and the lowest 9 are listed
start                         above lowest (eV an ion)  gap (eV)  moments (μB)
↑ xz yz xy, ↓ xz yz xy        0.0000                    0.00      O |m| 0.00 to 0.33 Co |m| 0.03 to 2.52
↑ z2 xz yz xy, ↓ xz yz        0.2523                    0.00      O |m| 0.08 to 0.51 Co |m| 1.96 to 2.49
↑ z2 xz yz xy, ↓ xz xy        0.2552                    0.00      O |m| 0.08 to 0.50 Co |m| 1.96 to 2.49
↑ z2 xz yz, ↓ z2 xz yz        0.3475                    0.00      O |m| 0.04 to 0.50 Co |m| 0.02 to 2.56
↑ z2 xz yz x2-y2 xy, ↓ xy     0.6371                    0.00      O |m| 0.01 to 0.48 Co |m| 1.89 to 3.07
↑ z2 xz yz x2-y2 xy, ↓ yz     0.6390                    0.00      O |m| 0.01 to 0.42 Co |m| 1.90 to 3.08
↑ z2 xz yz x2-y2 xy, ↓ xz     0.6406                    0.00      O |m| 0.01 to 0.42 Co |m| 1.90 to 3.08
↑ z2 xz yz x2-y2 xy, ↓ x2-y2  0.6483                    0.00      O |m| 0.01 to 0.32 Co |m| 1.95 to 3.09
↑ z2 xz yz x2-y2 xy, ↓ z2     0.7578                    0.00      O |m| 0.02 to 0.47 Co |m| 1.89 to 3.26

Occupation-matrix control in r²SCAN+U, polymorph S5, Co with 7 electrons on twelve of the cell's many Co ions, over which the whole cell's energy is shared, while the others start as they last ended: 12 of 12 starts converged (the shell has 10 high-spin fillings), and the lowest 10 are listed
start                            above lowest (eV an ion)  gap (eV)  moments (μB)
↑ z2 xz yz x2-y2 xy, ↓ xz xy     0.0000                    0.00      O |m| 0.02 to 0.42 Co |m| 1.97 to 3.08
↑ z2 xz yz x2-y2 xy, ↓ yz xy     0.0007                    0.00      O |m| 0.02 to 0.42 Co |m| 1.97 to 3.08
↑ z2 xz yz x2-y2 xy, ↓ xz yz     0.0010                    0.00      O |m| 0.02 to 0.42 Co |m| 1.97 to 3.08
↑ z2 xz yz x2-y2 xy, ↓ yz x2-y2  0.2784                    0.00      O |m| 0.00 to 0.41 Co |m| 1.95 to 3.08
↑ z2 xz yz x2-y2 xy, ↓ z2 xy     0.2816                    0.00      O |m| 0.00 to 0.40 Co |m| 1.97 to 3.09
↑ z2 xz yz x2-y2 xy, ↓ xz x2-y2  0.2823                    0.00      O |m| 0.00 to 0.40 Co |m| 1.98 to 3.08
↑ z2 xz yz x2-y2 xy, ↓ z2 yz     0.3117                    0.00      O |m| 0.02 to 0.41 Co |m| 1.95 to 3.08
↑ z2 xz yz x2-y2 xy, ↓ x2-y2 xy  0.3146                    0.00      O |m| 0.01 to 0.41 Co |m| 1.97 to 3.09
↑ z2 xz yz x2-y2 xy, ↓ z2 xz     0.3150                    0.00      O |m| 0.03 to 0.41 Co |m| 1.98 to 3.08
↑ z2 xz yz xy, ↓ xz yz xy        0.3723                    0.00      O |m| 0.01 to 0.42 Co |m| 0.04 to 3.06

The routes to the ground state at that U, polymorph S5. Each is named for its start, which the run is free to leave. The fillings tried have the nominal charge's count of electrons, or one within an electron of it. Where none of them beat the state that the search began with, an element's lowest filling is that state's
route                          E (eV)         gap (eV)  moments (μB)
lowest of all                  -168516.76268  0.0       O |m| 0.00 to 0.33 Co |m| 0.03 to 2.52
each element's lowest filling  -168516.75706  0.0       O |m| 0.00 to 0.33 Co |m| 0.03 to 2.52
Our code's search              -168516.49347  0.0       O |m| 0.00 to 0.24 Co |m| 0.00 to 2.99
U-ramping                      not converged            none

Unlike fillings after relaxation of the cell and atoms in r²SCAN+U+D4, polymorph S5. The spin orders are calculated on filling 2
state      atoms  volume (Å³ an atom)  space group  E (eV)         gap (eV)  moments (μB)
filling 1  64     10.321               P1           -168526.46957  0.0       O |m| 0.01 to 0.39 Co |m| 0.05 to 2.57
filling 2  64     11.092               P1           -168529.91816  0.0       O |m| 0.22 to 0.65 Co |m| 2.19 to 2.56
filling 3  64     9.832                P1           -168519.13281  0.0       O |m| 0.00 to 0.30 Co |m| 0.00 to 0.93

The same in HSE06+D4, polymorph S5
state      E (eV)         gap (eV)  moments (μB)
filling 2  -168339.15528  0.0       O |m| 0.00 to 0.35 Co |m| 1.59 to 2.51
filling 1  -168348.07739  0.0       O |m| 0.00 to 0.17 Co |m| 0.00 to 2.51
filling 3  -168348.08578  0.0       O |m| 0.00 to 0.37 Co |m| 0.00 to 2.28

The primitive cell to which the supercells and wavevectors below refer, and its spins, polymorph S5
a =   5.0935  -2.9703  -0.0057  (Å; length 5.896)
b =   5.1091   2.9973   0.0043  (Å; length 5.923)
c =  -1.8274   0.0349  23.3198  (Å; length 23.391)
element  fractional position   moment (μB)
Co       0.1962 0.1958 0.0850  +2.35
Co       0.2813 0.2886 0.5927  +2.19
Co       0.6445 0.1503 0.8134  +2.21
Co       0.0713 0.5616 0.2952  +2.33
Co       0.6599 0.6638 0.8920  +2.37
Co       0.1474 0.6476 0.8127  +2.24
Co       0.5707 0.0680 0.2949  +2.34
Co       0.0543 0.0502 0.2162  +2.52
Co       0.1453 0.1510 0.8139  +2.24
Co       0.5647 0.5682 0.2954  +2.33
Co       0.7864 0.7909 0.6198  +2.31
Co       0.7131 0.7120 0.1648  +2.56
Co       0.2912 0.7815 0.6047  +2.47
Co       0.2006 0.6914 0.0868  +2.29
Co       0.6953 0.1954 0.0861  +2.30
Co       0.2952 0.2998 0.7065  +2.51
Co       0.6816 0.6810 0.0072  +2.32
Co       0.7755 0.7741 0.5070  +2.48
Co       0.6326 0.6390 0.7391  +2.54
Co       0.3836 0.3803 0.1909  +2.36
Co       0.4361 0.4345 0.4667  +2.54
Co       0.7563 0.7553 0.3970  +2.28
Co       0.3368 0.3302 0.9463  +2.40
Co       0.7765 0.2938 0.6042  +2.47

Collinear spin orders in r²SCAN+U, polymorph S5: the lowest 14 of 36, each against parallel spins in its own supercell (rows of the matrix on the primitive cell)
supercell    spins                     above parallel (meV a primitive cell)  gap (eV)
100/010/001  uddudduudududuududduuuud  751.923                                0.00
100/010/001  uddudduudududuududduuudd  799.853                                0.00
100/010/001  uddudduudududuududduduud  869.201                                0.00
100/010/001  uddudduudududuududdududd  914.606                                0.00
100/010/001  udduuduudududuududduuuud  1038.828                               0.00
100/010/001  ddudduduudduuddddduddddd  1472.898                               0.00
100/010/001  duddddduddduddduduudddud  1684.885                               0.00
100/010/001  dudddddudddudddduuuduuud  1916.560                               0.00
100/010/001  uudduddudduduuuduudddddu  1967.883                               0.00
100/010/001  dududduuduuuduududduduuu  2042.084                               0.00
100/010/001  dduuduuddududdudddudddud  2069.751                               0.00
100/010/001  duuddduddduudddddduuuuud  2147.447                               0.00
100/010/001  ududuududdudduuduudduuuu  2148.115                               0.00
100/010/001  uuuudduuuuduuuuduuudddud  2217.806                               0.00

The order that is called the lowest from here on, polymorph S5
uuuuuuuuuuuuuuuuuuuuuuuu in 100/010/001

Orders of polymorph S5 that are left out of that ranking and of the fit
supercell    spins                                             above parallel (meV a primitive cell)  why
101/011/002  uuuuddduddddudddduddddddudddduduuuuduuuuuduuuuud  2815.860                               A shell's filling changed, in it or in its cell's parallel start.





No Monte Carlo for polymorph S5, as the fit doesn't determine the couplings: the nearest pair's is undetermined, or its error is over half of the largest
range of the orders' energies, a spin, over k_B (K): 1.48e+03

The lowest order after its own relaxation in r²SCAN+U+D4, polymorph S5
state         atoms  volume (Å³ an atom)  space group  E (eV)         gap (eV)  moments (μB)
lowest order  64     11.092               P1           -168529.91817  0.0       O |m| 0.22 to 0.65 Co |m| 2.19 to 2.56



Our DFT code, the lowest of the runs with spin–orbit coupling, polymorph S5. Fully relativistic potentials give this energy a zero of its own.
  R²SCAN+U gives a shell that isn't half full too little orbital moment, in an f shell by several times, so its orbital and total
  moments here are unreliable
Magnetization: |M| = 75.9402 μB,  M = (+55.1783, +34.9266, +38.7608) μB
E sigma→0 (E₀):  -168417.147709 eV
--- Hubbard shell moments (per corrected site; Tr N in electrons; μ in μ_B) ---
  shell 0 (Co): Tr N=6.7603  μ_S=(+2.3182, +1.4686, +1.6292)  μ_L=(+0.0418, +0.0403, +0.0244)  μ=(+2.3600, +1.5089, +1.6535)
  shell 1 (Co): Tr N=7.0783  μ_S=(+1.7245, +1.0923, +1.2108)  μ_L=(+0.0581, +0.0384, +0.0404)  μ=(+1.7826, +1.1308, +1.2512)
  shell 2 (Co): Tr N=6.7833  μ_S=(+2.2349, +1.4158, +1.5701)  μ_L=(+0.0502, +0.0389, +0.0295)  μ=(+2.2851, +1.4547, +1.5996)
  shell 3 (Co): Tr N=7.0710  μ_S=(+1.8113, +1.1474, +1.2727)  μ_L=(+0.0637, +0.0442, +0.0488)  μ=(+1.8750, +1.1916, +1.3215)
  shell 4 (Co): Tr N=6.7587  μ_S=(+2.2774, +1.4427, +1.6010)  μ_L=(+0.0588, +0.0327, +0.0366)  μ=(+2.3362, +1.4754, +1.6376)
  (the other shells' lines are left out)



Starting structure, polymorph S6, from a relaxation in r²SCAN+rVV10 that didn't meet its tolerances
atoms  volume (Å³ an atom)
64     9.416

Our DFT code, linear response in r²SCAN+U, polymorph S6, in a first state, with U in = Co 4.0 eV, cell repeated 1×1×1
Crystal: 64 atoms, lattice volume = 602.600 Å³
Co (atom 38 and its equivalents): n₀ = 6.8429, χ₀ = -0.2267 eV⁻¹, χ = -0.1003 eV⁻¹, U = 5.550 eV
Co (atom 39 and its equivalents): n₀ = 6.8450, χ₀ = -0.2685 eV⁻¹, χ = -0.1037 eV⁻¹, U = 5.905 eV
Co (atom 40 and its equivalents): n₀ = 6.8450, χ₀ = -0.2330 eV⁻¹, χ = -0.1010 eV⁻¹, U = 5.600 eV
Co (atom 41 and its equivalents): n₀ = 6.8329, χ₀ = -0.1858 eV⁻¹, χ = -0.0978 eV⁻¹, U = 4.833 eV
Co (atom 42 and its equivalents): n₀ = 7.0547, χ₀ = -0.3032 eV⁻¹, χ = -0.0932 eV⁻¹, U = 7.413 eV
Co (atom 43 and its equivalents): n₀ = 6.8485, χ₀ = -0.2389 eV⁻¹, χ = -0.1014 eV⁻¹, U = 5.659 eV
Co (atom 44 and its equivalents): n₀ = 6.8344, χ₀ = -0.1854 eV⁻¹, χ = -0.0976 eV⁻¹, U = 4.838 eV
Co (atom 45 and its equivalents): n₀ = 7.1997, χ₀ = -0.0882 eV⁻¹, χ = -0.0581 eV⁻¹, U = 5.831 eV
(the other sites' lines are left out, though they count in each element's mean)

Our DFT code, linear response in r²SCAN+U, polymorph S6, in the lowest state of an earlier search, with U in = Co 5.82 eV, cell repeated 1×1×1
Crystal: 64 atoms, lattice volume = 602.600 Å³
Co (atom 38 and its equivalents): n₀ = 7.2009, χ₀ = -0.2587 eV⁻¹, χ = -0.0924 eV⁻¹, U = 6.957 eV
Co (atom 39 and its equivalents): n₀ = 7.1934, χ₀ = -0.2950 eV⁻¹, χ = -0.0967 eV⁻¹, U = 6.952 eV
Co (atom 40 and its equivalents): n₀ = 7.2042, χ₀ = -0.2563 eV⁻¹, χ = -0.0957 eV⁻¹, U = 6.544 eV
Co (atom 41 and its equivalents): n₀ = 7.2000, χ₀ = -0.2353 eV⁻¹, χ = -0.0931 eV⁻¹, U = 6.490 eV
Co (atom 42 and its equivalents): n₀ = 7.0370, χ₀ = -0.2419 eV⁻¹, χ = -0.0832 eV⁻¹, U = 7.873 eV
Co (atom 43 and its equivalents): n₀ = 7.2050, χ₀ = -0.2558 eV⁻¹, χ = -0.0956 eV⁻¹, U = 6.549 eV
Co (atom 44 and its equivalents): n₀ = 7.2064, χ₀ = -0.2349 eV⁻¹, χ = -0.0921 eV⁻¹, U = 6.594 eV
Co (atom 45 and its equivalents): n₀ = 7.1835, χ₀ = -0.0605 eV⁻¹, χ = -0.0451 eV⁻¹, U = 5.632 eV
(the other sites' lines are left out, though they count in each element's mean)

Our DFT code, linear response in r²SCAN+U, polymorph S6, in the lowest state of the search below, with U in = Co 6.73 eV, cell repeated 1×1×1
Crystal: 64 atoms, lattice volume = 602.600 Å³
Co (atom 38 and its equivalents): n₀ = 7.1769, χ₀ = -0.2430 eV⁻¹, χ = -0.0950 eV⁻¹, U = 6.404 eV
Co (atom 39 and its equivalents): n₀ = 7.1730, χ₀ = -0.2675 eV⁻¹, χ = -0.0965 eV⁻¹, U = 6.622 eV
Co (atom 40 and its equivalents): n₀ = 7.1732, χ₀ = -0.2421 eV⁻¹, χ = -0.0956 eV⁻¹, U = 6.325 eV
Co (atom 41 and its equivalents): n₀ = 7.1587, χ₀ = -0.2265 eV⁻¹, χ = -0.0966 eV⁻¹, U = 5.932 eV
Co (atom 42 and its equivalents): n₀ = 7.0302, χ₀ = -0.2107 eV⁻¹, χ = -0.0810 eV⁻¹, U = 7.589 eV
Co (atom 43 and its equivalents): n₀ = 7.1781, χ₀ = -0.2420 eV⁻¹, χ = -0.0952 eV⁻¹, U = 6.372 eV
Co (atom 44 and its equivalents): n₀ = 7.1731, χ₀ = -0.2261 eV⁻¹, χ = -0.0952 eV⁻¹, U = 6.080 eV
Co (atom 45 and its equivalents): n₀ = 7.1710, χ₀ = -0.0523 eV⁻¹, χ = -0.0407 eV⁻¹, U = 5.379 eV
(the other sites' lines are left out, though they count in each element's mean)



Occupation-matrix control in r²SCAN+U, polymorph S6, Co with 6 electrons on many of the cell's many Co ions, over which the whole cell's energy is shared, while the others start as they last ended: 9 of 9 starts converged (the shell has 5 high-spin fillings), and the lowest 9 are listed. Heights are counted from the state that the search began with, which lies below them all
start                         above lowest (eV an ion)  gap (eV)  moments (μB)
↑ z2 yz xy, ↓ z2 yz xy        0.0053                    0.00      O |m| 0.00 to 0.35 Co |m| 0.00 to 2.53
↑ xz yz xy, ↓ xz yz xy        0.0328                    0.00      O |m| 0.00 to 0.54 Co |m| 0.03 to 2.53
↑ z2 xz yz xy, ↓ yz xy        0.1953                    0.00      O |m| 0.13 to 0.47 Co |m| 1.74 to 2.49
↑ z2 xz yz xy, ↓ xz xy        0.1961                    0.00      O |m| 0.12 to 0.47 Co |m| 1.74 to 2.49
↑ z2 xz yz x2-y2 xy, ↓ xy     0.5634                    0.00      O |m| 0.05 to 0.75 Co |m| 2.00 to 3.08
↑ z2 xz yz x2-y2 xy, ↓ yz     0.5653                    0.00      O |m| 0.03 to 0.38 Co |m| 2.00 to 3.08
↑ z2 xz yz x2-y2 xy, ↓ xz     0.5661                    0.00      O |m| 0.03 to 0.38 Co |m| 2.00 to 3.09
↑ z2 xz yz x2-y2 xy, ↓ z2     0.5726                    0.00      O |m| 0.06 to 0.56 Co |m| 2.00 to 3.08
↑ z2 xz yz x2-y2 xy, ↓ x2-y2  0.5726                    0.00      O |m| 0.05 to 0.56 Co |m| 2.00 to 3.08

Occupation-matrix control in r²SCAN+U, polymorph S6, Co with 7 electrons on seven of the cell's many Co ions, over which the whole cell's energy is shared, while the others start as they last ended: 12 of 12 starts converged (the shell has 10 high-spin fillings), and the lowest 10 are listed
start                            above lowest (eV an ion)  gap (eV)  moments (μB)
↑ z2 xz yz x2-y2 xy, ↓ xz yz     0.0000                    0.00      O |m| 0.00 to 0.60 Co |m| 0.03 to 2.52
↑ z2 xz yz x2-y2 xy, ↓ xz xy     0.0000                    0.00      O |m| 0.00 to 0.60 Co |m| 0.03 to 2.52
↑ z2 xz yz x2-y2 xy, ↓ yz xy     0.0002                    0.00      O |m| 0.00 to 0.60 Co |m| 0.03 to 2.52
↑ z2 xz yz x2-y2 xy, ↓ xz x2-y2  0.0449                    0.00      O |m| 0.00 to 0.63 Co |m| 0.03 to 2.91
↑ z2 xz yz x2-y2 xy, ↓ yz x2-y2  0.0454                    0.00      O |m| 0.00 to 0.63 Co |m| 0.03 to 2.91
↑ z2 xz yz x2-y2 xy, ↓ x2-y2 xy  0.0562                    0.00      O |m| 0.00 to 0.63 Co |m| 0.03 to 3.05
↑ z2 xz yz x2-y2 xy, ↓ z2 yz     0.0562                    0.00      O |m| 0.00 to 0.63 Co |m| 0.03 to 3.05
↑ z2 xz yz x2-y2 xy, ↓ z2 xz     0.0562                    0.00      O |m| 0.00 to 0.63 Co |m| 0.03 to 3.06
↑ z2 xz yz x2-y2 xy, ↓ z2 xy     0.0565                    0.00      O |m| 0.00 to 0.63 Co |m| 0.03 to 3.05
↑ z2 xz yz x2-y2 xy, ↓ z2 x2-y2  0.0844                    0.00      O |m| 0.00 to 0.60 Co |m| 0.03 to 3.05

The routes to the ground state at that U, polymorph S6. Each is named for its start, which the run is free to leave. The fillings tried have the nominal charge's count of electrons, or one within an electron of it. Where none of them beat the state that the search began with, an element's lowest filling is that state's
route                          E (eV)         gap (eV)  moments (μB)
lowest of all                  -168518.03755  0.0       O |m| 0.00 to 0.60 Co |m| 0.03 to 2.52
each element's lowest filling  -168518.01464  0.0       O |m| 0.00 to 0.60 Co |m| 0.03 to 2.52
Our code's search              -168517.46499  0.0       O |m| 0.00 to 0.62 Co |m| 0.03 to 3.05
U-ramping                      not converged            none

Unlike fillings after relaxation of the cell and atoms in r²SCAN+U+D4, polymorph S6. The spin orders are calculated on filling 2
state      atoms  volume (Å³ an atom)  space group  E (eV)         gap (eV)  moments (μB)
filling 1  64     9.993                P1           -168526.73835  0.093     O |m| 0.00 to 0.68 Co |m| 0.02 to 2.57
filling 2  64     9.983                P1           -168526.8989   0.064     O |m| 0.00 to 0.58 Co |m| 0.02 to 2.57
filling 3  64     10.005               P1           -168526.34451  0.023     O |m| 0.00 to 0.75 Co |m| 0.03 to 2.99

The same in HSE06+D4, polymorph S6
state      E (eV)         gap (eV)  moments (μB)
filling 2  -168350.51975  0.352     O |m| 0.00 to 0.42 Co |m| 0.00 to 2.51
filling 1  -168350.68002  0.0       O |m| 0.00 to 0.55 Co |m| 0.00 to 2.50
filling 3  -168351.74979  0.435     O |m| 0.00 to 0.72 Co |m| 0.01 to 3.02

The primitive cell to which the supercells and wavevectors below refer, and its spins, polymorph S6
a =   5.7174  -0.0034   0.0062  (Å; length 5.717)
b =  -2.8615   5.0451  -0.0072  (Å; length 5.800)
c =   0.0220  -2.3212  22.1593  (Å; length 22.281)
element  fractional position   moment (μB)
Co       0.1523 0.4732 0.1099  +2.21
Co       0.7448 0.6534 0.7792  +2.57
Co       0.8656 0.9103 0.3218  +2.55
Co       0.0925 0.3496 0.8348  +2.57
Co       0.3887 0.4506 0.4020  +2.05
Co       0.3683 0.8937 0.5643  +2.46
Co       0.1905 0.5526 0.2677  +2.57
Co       0.0418 0.2447 0.5980  +1.89
Co       0.4650 0.0979 0.0466  +2.36
smaller moments, which no order below turns over: Co +0.15, Co +0.18, Co +0.10

Collinear spin orders in r²SCAN+U, polymorph S6: the lowest 14 of 33, each against parallel spins in its own supercell (rows of the matrix on the primitive cell)
supercell    spins               above parallel (meV a primitive cell)  gap (eV)
100/010/001  ududuuuuu           7.092                                  0.04
100/010/002  uuuuuuuuuduuuuuuud  18.254                                 0.03
100/010/002  uuuuuuuuududuuudud  46.886                                 0.03
101/010/002  dddudddddduddddddd  86.658                                 0.02
100/010/001  uddduuduu           87.895                                 0.08
100/010/001  uuduududu           170.695                                0.09
100/010/001  udddddddu           172.807                                0.03
100/010/001  ududuuudu           174.214                                0.05
100/010/001  uduuuuddu           179.370                                0.06
100/010/001  udududduu           204.987                                0.03
100/010/001  uuduuduuu           226.486                                0.03
100/010/001  udddduddu           242.287                                0.02
200/010/001  uduuuuuuududdddudd  246.432                                0.08
100/010/001  uddduuddu           251.138                                0.08

The order that is called the lowest from here on, polymorph S6
uuuuuuuuu in 100/010/001

Orders of polymorph S6 that are left out of that ranking and of the fit
supercell    spins      above parallel (meV a primitive cell)  why
100/010/001  udduuuudd  414.340                                A shell's filling changed, in it or in its cell's parallel start.

Heisenberg fit, E = −Σ J s·s′ over pairs of unit spins within 7.0 Å, polymorph S6: 33 orders, rms energy 316.319 meV, rms miss of an order that is left out 74.039 meV
pair   distance (Å)  pairs a cell  J (meV)         error (meV)
Co–Co  3.38–3.57     12            5.822           2.855
Co–Co  3.58–3.63     4             28.932          4.164
Co–Co  4.27–4.27     1             27.354          12.426
Co–Co  4.80–4.80     1             not determined
Co–Co  5.03–5.19     3             4.366           5.703
Co–Co  5.25–5.35     6             1.501           3.852
Co–Co  5.72–5.89     38            1.168           1.033
Co–Co  5.93–6.09     5             not determined
Co–Co  6.16–6.32     3             not determined
Co–Co  6.40–6.40     1             not determined
Co–Co  6.65–6.84     25            1.067           1.117
Co–Co  6.85–6.94     6             not determined




Classical Monte Carlo on the fitted couplings, without anisotropy, polymorph S6. Those that aren't determined keep the damped fit's own values. The order parameter m is the root of the spins' share in their strongest wavevector, and the other columns are the largest cell's. χ is from the net moment's mean square with nothing subtracted, so in a cell with a net moment it grows with the cell
T (K)  m, 648 spins  m, 1152 spins  m, 2592 spins  C (k_B a spin)  χ (μB/T a spin)  net moment / saturation  wavevector
64.9   0.883         0.882          0.878          1.23            38.3             0.877                    0 0 0
80.2   0.853         0.849          0.845          1.27            28.6             0.842                    0 0 0
106    0.791         0.788          0.781          1.12            18.4             0.778                    0 0 0
141    0.694         0.685          0.676          1.46            10.2             0.670                    0 0 0
175    0.563         0.554          0.540          1.57            5.12             0.526                    0 0 0
232    0.292         0.243          0.181          0.97            0.267            0.132                    0 0 0
300    0.223         0.176          0.129          0.38            0.0247           0.044                    0 0.083 0
380    0.210         0.164          0.115          0.20            0.0109           0.033                    0.083 0 0.5
505    0.204         0.157          0.108          0.11            0.00479          0.025                    0.083 0.917 0.5

Peaks in that Monte Carlo, polymorph S6
spins  peak of m's variance (K)  maximum of smoothed C (K)  its height (k_B a spin)
648    203.63                    188                        1.83
1152   212.61                    188                        1.58
2592   214.06                    201                        1.67
peak of m's variance for 8 sets of couplings drawn from the fit's errors, each cooled through half as many temperatures, 648 spins (K): 235.18, 203.85, 156.25, 198.03, 97.42, 198.97, 194.61, 200.01
their standard deviation (K): 41.49
m at the lowest temperature (2 K), from the smallest cell to the largest: 0.997, 0.997, 0.997
the largest cell's strongest wavevector at the 52 temperatures below the peak: 0 0 0 at 52
its highest m there: 0.997

The lowest order after its own relaxation in r²SCAN+U+D4, polymorph S6
state         atoms  volume (Å³ an atom)  space group  E (eV)         gap (eV)  moments (μB)
lowest order  64     9.983                P1           -168526.89889  0.064     O |m| 0.00 to 0.58 Co |m| 0.02 to 2.57

